# A search for the first reaction for S2: Zr5Po4F12

Its self-consistent runs, the preliminary ones and those for corrections included. Energies and band edges depend on the cutoff and k-points, and different programs and functionals share no zero. More runs aren't shown, and the results use them
| Program | Functional | Cutoff (eV) | Cell | Å³/atom | k-points | Energy (eV) | Pressure (GPa) | Largest force (eV/Å) |
| --- | --- | --- | --- | --- | --- | --- | --- | --- |
| VASP | r2scan+rvv10 (spin) | 500 | Zr4F16 | 12.027 | 11 | −224.07133 |  | 0.0439 |
| VASP | r2scan+rvv10 | 600 | Zr4F16 | 11.858 | 6 | −224.08646 | −0.092 | 0.0165 |
| VASP | r2scan+rvv10 | 600 | Zr4F16 | 11.858 | 32 | −224.08628 | −0.094 | 0.0166 |
| VASP | r2scan+rvv10 (spin) | 500 | Zr2Si4 | 16.761 | 14 | −87.54598 |  | 0.1474 |
| VASP | r2scan+rvv10 | 600 | Zr2Si4 | 16.666 | 19 | −87.53282 | 0.002 | 0.0017 |
| VASP | r2scan+rvv10 (spin) | 500 | Zr2Si4 | 16.666 | 56 | −87.53520 |  | 0.0578 |
| VASP | r2scan+rvv10 | 500 | Zr2Si4 | 16.666 | 56 | −87.53520 |  | 0.0578 |
| VASP | r2scan+rvv10 | 600 | Zr2Si4 | 16.666 | 88 | −87.58193 | −0.154 | 0.0940 |
| VASP | r2scan+rvv10 | 600 | Zr2Si4 | 16.662 | 88 | −87.58633 | −0.003 | 0.0055 |
| VASP | r2scan+rvv10 (spin) | 500 | Zr2Si2 | 17.760 | 18 | −70.05115 |  | 0.0567 |
| VASP | r2scan+rvv10 | 600 | Zr2Si2 | 17.522 | 27 | −70.11293 | −0.018 | 0.0034 |
| VASP | r2scan+rvv10 (spin) | 500 | Zr2Si2 | 17.522 | 80 | −70.05679 |  | 0.0455 |
| VASP | r2scan+rvv10 | 500 | Zr2Si2 | 17.522 | 80 | −70.05678 |  | 0.0452 |
| VASP | r2scan+rvv10 | 600 | Zr2Si2 | 17.522 | 268 | −70.10125 | 0.021 | 0.0454 |
